# A pull to the peak of the stress for F1-1: Na15TaVSbO15

Its self-consistent runs. A gap that is reported also takes in k-points off these meshes
| Program | Functional | Cutoff (eV) | Cell | Å³/atom | k-points | Energy (eV) | Band edges on its mesh (eV) | Pressure (GPa) | Largest force (eV/Å) |
| --- | --- | --- | --- | --- | --- | --- | --- | --- | --- |
| Our DFT code | r2scan+rvv10 | 500 | Na15Ta1V1Sb1O15 | 13.355 | 14 | −50229.10431 | 4.8660 7.3499 | 0.021 | 0.0009 |
| Our DFT code | r2scan+rvv10 | 500 | Na15Ta1V1Sb1O15 | 13.538 | 14 | −50229.09958 | 4.7365 7.1977 | −0.749 | 0.0013 |
| Our DFT code | r2scan+rvv10 | 500 | Na15Ta1V1Sb1O15 | 13.403 | 14 | −50229.09612 | 4.8409 7.3065 | −0.179 | 0.0024 |
| Our DFT code | r2scan+rvv10 | 500 | Na15Ta1V1Sb1O15 | 13.354 | 14 | −50229.09598 | 4.8631 7.3549 | −0.022 | 0.0017 |
| Our DFT code | r2scan+rvv10 | 500 | Na15Ta1V1Sb1O15 | 13.427 | 14 | −50229.10707 | 4.8154 7.2891 | −0.287 | 0.0007 |
| Our DFT code | r2scan+rvv10 | 500 | Na15Ta1V1Sb1O15 | 13.426 | 14 | −50229.10708 | 4.8164 7.2902 | −0.280 | 0.0025 |
| Our DFT code | r2scan+rvv10 | 500 | Na15Ta1V1Sb1O15 | 13.812 | 14 | −50228.90889 | 4.5653 6.9897 | −1.820 | 0.0006 |
| Our DFT code | r2scan+rvv10 | 500 | Na15Ta1V1Sb1O15 | 13.649 | 14 | −50228.92157 | 4.6740 7.1209 | −1.218 | 0.0016 |
| Our DFT code | r2scan+rvv10 | 500 | Na15Ta1V1Sb1O15 | 13.651 | 14 | −50228.92234 | 4.6727 7.1182 | −1.215 | 0.0013 |
| Our DFT code | r2scan+rvv10 | 500 | Na15Ta1V1Sb1O15 | 13.651 | 14 | −50228.92250 | 4.6734 7.1177 | −1.207 | 0.0016 |
| Our DFT code | r2scan+rvv10 | 500 | Na15Ta1V1Sb1O15 | 13.937 | 14 | −50228.37162 | 4.5384 6.8989 | −2.106 | 0.0092 |
| Our DFT code | r2scan+rvv10 | 500 | Na15Ta1V1Sb1O15 | 13.956 | 14 | −50228.37431 | 4.5252 6.8829 | −2.141 | 0.0072 |
| Our DFT code | r2scan+rvv10 | 500 | Na15Ta1V1Sb1O15 | 14.244 | 14 | −50227.62630 | 4.4116 6.6536 | −2.231 | 0.0061 |
| Our DFT code | r2scan+rvv10 | 500 | Na15Ta1V1Sb1O15 | 14.283 | 14 | −50227.63501 | 4.3861 6.6263 | −2.239 | 0.0072 |
| Our DFT code | r2scan+rvv10 | 500 | Na15Ta1V1Sb1O15 | 14.593 | 14 | −50226.95454 | 4.2724 6.3899 | −2.766 | 0.0074 |
| Our DFT code | r2scan+rvv10 | 500 | Na15Ta1V1Sb1O15 | 14.448 | 14 | −50226.99817 | 4.3538 6.4964 | −2.309 | 0.0067 |
| Our DFT code | r2scan+rvv10 | 500 | Na15Ta1V1Sb1O15 | 14.225 | 14 | −50227.02577 | 4.4761 6.6598 | −1.770 | 0.0032 |
| Our DFT code | r2scan+rvv10 | 500 | Na15Ta1V1Sb1O15 | 14.073 | 14 | −50227.03358 | 4.5553 6.7731 | −1.410 | 0.0064 |
| Our DFT code | r2scan+rvv10 | 500 | Na15Ta1V1Sb1O15 | 14.058 | 14 | −50227.03459 | 4.5624 6.7851 | −1.370 | 0.0102 |
| Our DFT code | r2scan+rvv10 | 500 | Na15Ta1V1Sb1O15 | 14.078 | 14 | −50227.03448 | 4.5520 6.7691 | −1.426 | 0.0054 |
| Our DFT code | r2scan+rvv10 | 500 | Na15Ta1V1Sb1O15 | 14.121 | 14 | −50228.01125 | 4.4491 6.7554 | −2.446 | 0.0053 |
| Our DFT code | r2scan+rvv10 | 500 | Na15Ta1V1Sb1O15 | 14.111 | 14 | −50228.01112 | 4.4561 6.7638 | −2.436 | 0.0085 |
| Our DFT code | r2scan+rvv10 | 500 | Na15Ta1V1Sb1O15 | 14.440 | 14 | −50227.28883 | 4.3303 6.5060 | −2.453 | 0.0077 |
| Our DFT code | r2scan+rvv10 | 500 | Na15Ta1V1Sb1O15 | 14.390 | 14 | −50227.29926 | 4.3606 6.5440 | −2.211 | 0.0096 |
| Our DFT code | r2scan+rvv10 | 500 | Na15Ta1V1Sb1O15 | 14.358 | 14 | −50227.30045 | 4.3813 6.5673 | −2.121 | 0.0109 |
| Our DFT code | r2scan+rvv10 | 500 | Na15Ta1V1Sb1O15 | 14.034 | 14 | −50228.19802 | 4.4900 6.8235 | −2.297 | 0.0075 |
| Our DFT code | r2scan+rvv10 | 500 | Na15Ta1V1Sb1O15 | 14.197 | 14 | −50227.81709 | 4.4182 6.6971 | −2.524 | 0.0084 |
| Our DFT code | r2scan+rvv10 | 500 | Na15Ta1V1Sb1O15 | 14.187 | 14 | −50227.81696 | 4.4246 6.7051 | −2.509 | 0.0061 |
